# The study of a defect for S3: TlPd2Cl5

Its self-consistent runs, the preliminary ones and those for corrections included. Energies and band edges depend on the cutoff and k-points, and different programs and functionals share no zero. A gap that is reported also takes in k-points off these meshes
| Program | Functional | Cutoff (eV) | Cell | Å³/atom | k-points | Energy (eV) | Band edges on its mesh (eV) | Pressure (GPa) | Largest force (eV/Å) |
| --- | --- | --- | --- | --- | --- | --- | --- | --- | --- |
| Our DFT code | r2scan+rvv10 | 500 | Tl2Pd4Cl10 | 23.811 | 18 | −61688.45669 | 5.4531 6.5808 | 0.016 | 0.0285 |
| Our DFT code | r2scan+rvv10 | 500 | Tl2Pd4Cl10 | 23.782 | 18 | −61688.45722 | 5.4642 6.5903 | 0.000 | 0.0004 |
| Our DFT code | r2scan+rvv10 | 500 | Tl2Pd4Cl10 | 23.782 | 61 | −61688.45729 | 5.4513 6.5390 | 0.000 | 0.0005 |
| Our DFT code | r2scan (the frozen core as stored) | 500 | Tl2Pd4Cl10 | 23.782 | 18 | −61708.16487 | 5.4747 6.6103 | 1.039 | 0.0217 |
| Our DFT code | r2scan (the frozen core as stored) | 500 | Tl2Pd4Cl10 | 23.782 | 61 | −61708.16493 | 5.4620 6.5571 | 1.039 | 0.0218 |
| Our DFT code | r2scan (the frozen core as stored) | 500 | Tl2Pd4Cl10 | 23.782 | 61 | −61708.16493 | 5.4620 6.5571 |  |  |
| Our DFT code | hse06 (the frozen core as stored) | 500 | Tl2Pd4Cl10 | 23.782 | 14 | −61609.12583 | 4.7531 7.0567 |  |  |
| Our DFT code | r2scan (the frozen core as stored) | 500 | Tl2Pd4Cl10 | 23.782 | 31 | −61708.16494 | 5.4705 6.5711 | 1.039 | 0.0218 |
| VASP | r2scan | 330 | Tl2Pd4Cl10 | 23.782 | 31 | −271.26412 |  | 0.721 | 0.0371 |
| VASP | r2scan+rvv10 | 330 | Tl2Pd4Cl10 | 23.782 | 31 | −267.20332 |  | −0.241 | 0.0169 |
| Our DFT code | r2scan | 500 | Tl2Pd4Cl10 | 23.782 | 18 | −61708.18905 | 5.4788 6.6156 | 1.063 | 0.0183 |
| Our DFT code | r2scan | 500 | Tl2Pd4Cl10 | 23.782 | 61 | −61708.18911 | 5.4659 6.5623 | 1.063 | 0.0183 |
| Our DFT code | r2scan | 500 | Tl2Pd4Cl10 | 23.782 | 18 | −61708.18905 | 5.4788 6.6155 |  |  |
| Our DFT code | r2scan | 500 | Tl2Pd4Cl10 | 23.782 | 18 | −61708.18905 | 5.4788 6.6156 |  |  |
| Our DFT code | r2scan | 500 | Tl2Pd4Cl10 | 23.782 | 37 | −61708.18909 | 5.4749 6.6079 |  |  |
| VASP | r2scan+rvv10 | 330 | Pd1 | 14.912 | 120 | −22.69041 |  | −2.333 | 0.0000 |
| VASP | r2scan+rvv10 | 330 | Tl2 | 30.055 | 95 | −105.62551 |  | −1.501 | 0.0000 |
| Our DFT code | r2scan+rvv10 (spin) | 500 | Pd2Cl4 | 23.257 | 22 | −18303.56874 | 5.0838 6.1273 | −1.155 | 0.0108 |
| Our DFT code | r2scan+rvv10 | 500 | Pd2Cl4 | 21.728 | 18 | −18303.60920 | 5.9926 7.0109 | −0.011 | 0.0132 |
| Our DFT code | r2scan+rvv10 | 500 | Pd2Cl4 | 21.670 | 18 | −18303.60955 | 6.0298 7.0424 | −0.006 | 0.0004 |
| Our DFT code | r2scan+rvv10 | 500 | Pd2Cl4 | 21.670 | 88 | −18303.60904 | 6.0059 6.8459 | −0.005 | 0.0012 |
| Our DFT code | r2scan+rvv10 (spin) | 500 | Tl1Pd1Cl3 | 23.754 | 10 | −21692.43192 |  | −0.812 | 0.0000 |
| Our DFT code | r2scan+rvv10 | 500 | Tl1Pd1Cl3 | 23.387 | 14 | −21692.44814 |  | −0.002 | 0.0000 |
| Our DFT code | r2scan+rvv10 (spin) | 420 | Tl1Pd1Cl3 | 23.387 | 19 | −21692.49701 |  | −0.128 | 0.0000 |
| Our DFT code | r2scan+rvv10 | 420 | Tl1Pd1Cl3 | 23.387 | 19 | −21692.49701 |  | −0.132 | 0.0000 |
| Our DFT code | r2scan+rvv10 | 500 | Tl1Pd1Cl3 | 23.387 | 40 | −21692.49567 |  | −0.107 | 0.0000 |
| Our DFT code | r2scan+rvv10 (spin) | 420 | Tl1Pd1Cl3 | 23.387 | 19 | −21692.22885 |  | 0.967 | 0.0000 |
| Our DFT code | r2scan+rvv10 (spin) | 420 | Tl2Pd2Cl6 | 23.387 | 11 | −43385.03591 | 6.2930 6.5017 | 0.411 | 0.0000 |
| Our DFT code | r2scan+rvv10 (spin) | 420 | Tl2Pd2Cl6 | 23.387 | 24 | −43384.99403 |  | −0.127 | 0.0000 |
| Our DFT code | r2scan+rvv10 (spin) | 500 | Tl2Pd2Cl6 | 23.387 | 16 | −43385.05429 | 6.2810 6.5058 | 0.439 | 0.0000 |
| Our DFT code | r2scan+rvv10 (spin) | 500 | Tl2Pd1Cl6 | 26.001 | 8 | −36400.33515 | 3.4445 4.5874 | −0.851 | 0.0266 |
| Our DFT code | r2scan+rvv10 | 500 | Tl2Pd1Cl6 | 25.205 | 4 | −36400.35859 | 3.8140 5.1953 | −0.011 | 0.0381 |
| Our DFT code | r2scan+rvv10 | 500 | Tl2Pd1Cl6 | 25.205 | 16 | −36400.35565 | 3.8738 4.9114 | 0.004 | 0.0380 |

Its other runs
| Program | Run | Functional | Cutoff or basis | Atoms | k-mesh | Charge | Energy (eV) | Levels round the gap (eV) |
| --- | --- | --- | --- | --- | --- | --- | --- | --- |
| VASP | supercell | pbesol | 300 eV | 48 | one point |  | −176.51972 | 2.409 2.461 3.490 3.675 |
| VASP | supercell | pbesol | 300 eV | 48 | one point | +1 | −180.88297 | 2.376 2.478 3.034 3.377 |
| VASP | supercell | pbesol | 300 eV | 48 | one point | +3 | −184.82678 | 2.225 2.290 2.386 2.648 |
| VASP | supercell | pbesol | 300 eV | 48 | one point | +3 | −184.64826 | 2.198 2.281 2.362 2.721 |
| VASP | supercell | pbesol | 300 eV | 48 | one point | +3 | −184.82304 | 2.208 2.276 2.377 2.626 |
| VASP | supercell | pbesol | 300 eV | 48 | one point | -1 | −174.36791 | 2.576 3.380 3.522 3.686 |
| VASP | supercell | pbesol | 300 eV | 48 | one point | -1 | −173.88475 | 2.750 3.158 3.526 3.634 |
| VASP | supercell | pbesol | 300 eV | 48 | one point | -1 | −174.07539 | 2.849 3.108 3.481 3.643 |
| VASP | supercell | pbesol | 300 eV | 48 | one point | -1 | −174.37000 | 2.573 3.382 3.520 3.684 |
| VASP | supercell | pbesol | 300 eV | 48 | one point | -1 | −174.36880 | 2.572 3.381 3.521 3.684 |
| VASP | supercell | pbesol | 300 eV | 48 | one point |  | −177.79076 | 2.510 3.148 3.459 3.643; 2.443 2.552 3.416 3.538 |
| VASP | supercell | pbesol | 300 eV | 48 | one point |  | −177.31231 | 2.490 2.918 3.424 3.570; 2.485 2.581 3.264 3.452 |
| VASP | supercell | pbesol | 300 eV | 48 | one point |  | −177.78989 | 2.510 3.160 3.459 3.643; 2.435 2.550 3.417 3.539 |
| VASP | supercell | pbesol | 300 eV | 48 | one point | +2 | −183.31975 | 2.231 2.312 3.010 3.357; 2.222 2.299 2.400 3.026 |
| VASP | supercell | pbesol | 300 eV | 48 | one point | +2 | −183.32039 | 2.231 2.312 3.007 3.356; 2.222 2.299 2.400 3.024 |
| VASP | supercell | r2scan+rvv10 | 330 eV | 48 | one point |  | −801.62147 | 2.499 2.539 3.739 3.913 |
| VASP | supercell | r2scan+rvv10 | 330 eV | 48 | one point | +1 | −772.22488 | 2.423 2.511 3.160 3.534 |
| VASP | supercell | r2scan+rvv10 | 330 eV | 48 | one point | -1 | −765.19711 | 2.948 3.290 3.670 3.815 |
| VASP | supercell | r2scan+rvv10 | 330 eV | 48 | one point |  | −769.11801 | 2.526 3.116 3.627 3.811; 2.537 2.612 3.635 3.804 |
| VASP | supercell | pbesol | 300 eV | 48 | one point |  | −176.51749 | 2.408 2.460 3.494 3.677 |
